# Phonons of Ba in DFT: BaTi12Zn4

Calculated with VASP (r²SCAN+rVV10) and phonopy.

## The displacements

| Run | Atom | Displacement (Å) | Energy above the undisplaced cell (meV) | Restoring force over displacement (eV/Å²) | Electronic steps |
| --- | --- | --- | --- | --- | --- |
| 1 | Ba 1 | 0.0046 −0.0138 −0.0138 | 0.27 | 1.462 | 10 |
| 2 | Ba 1 | −0.0046 0.0138 0.0138 | 0.27 | 1.459 | 10 |

## The run that the report quotes

```
DAV:   4    -0.410325392628E+03   -0.36754E-03   -0.80816E-03  4732   0.345E-01    0.250E-01
DAV:   5    -0.410325954069E+03   -0.56144E-03   -0.11951E-03  5054   0.128E-01    0.926E-02
DAV:   6    -0.410326152285E+03   -0.19822E-03   -0.43557E-04  4662   0.875E-02    0.363E-02
DAV:   7    -0.410326141653E+03    0.10632E-04   -0.44718E-05  5162   0.355E-02    0.526E-03
DAV:   8    -0.410326145727E+03   -0.40749E-05   -0.38329E-06  3268   0.835E-03    0.236E-03
DAV:   9    -0.410326147040E+03   -0.13125E-05   -0.62923E-07  2850   0.457E-03    0.155E-03
DAV:  10    -0.410326147306E+03   -0.26637E-06   -0.11439E-07  2736   0.329E-03
   1 F= -.41032615E+03 E0= -.41028565E+03  d E =-.810004E-01
```

```
  FREE ENERGIE OF THE ION-ELECTRON SYSTEM (eV)
  ---------------------------------------------------
  free  energy   TOTEN  =      -410.32614731 eV

  energy  without entropy=     -410.24514687  energy(sigma->0) =     -410.28564709
 POSITION                                       TOTAL-FORCE (eV/Angst)
 -----------------------------------------------------------------------------------
      0.00459     -0.01376     -0.01376        -0.006624      0.019957      0.020308
     -0.00000     -5.02753     -5.02753         0.005176     -0.003746     -0.004511
     -2.51377     -2.51377     -2.51377        -0.004147     -0.003416     -0.003657
     -2.51377     -7.54130     -7.54130         0.000007     -0.001340     -0.000234
     -5.02753     -5.02753     -5.02753         0.001161      0.001865     -0.000310
     -2.51377     -2.51377     -7.54130         0.000166     -0.000725      0.000437
     -2.51377     -7.54130    -12.56883         0.000251     -0.001352     -0.000952
      2.51377      2.51377     -7.54130         0.000412     -0.000809     -0.000986
      2.51377     -2.51377    -12.56883         0.001294      0.000847     -0.000350
     -0.00000      0.00000    -10.05506         0.000071     -0.001354     -0.000179
      2.51377     -2.51377     -7.54130         0.000338     -0.001768     -0.001005
     -0.00000     -5.02753    -15.08260        -0.004012     -0.002256     -0.003686
     -0.00000     -0.00000     -5.02753         0.000396     -0.001377     -0.000970
      0.00000     -5.02753    -10.05506         0.000240      0.000383      0.000568
     -2.51377     -2.51377    -12.56883         0.005272     -0.004908     -0.004473
 -----------------------------------------------------------------------------------
    total drift:                               -0.000094      0.000121      0.000084
```

## Frequencies at the wave vectors that the supercell holds, in THz

(−0.267, −0.133, −0.067): 1.12 1.47 2.09

(−0.400, −0.200, 0.400): 1.20 1.67 2.10

(−0.333, 0.333, −0.333): 1.69 1.86 1.86

Further known sources of error: the form of the fit or interpolation.
